# More states and competing phases in DFT: Ca3Sc2Cr2S3F18

DFT here is VASP in r²SCAN+rVV10.

CrF4, as DFT relaxed it:
P212121; a 4.966, b 5.220, c 8.839, α 90.0, β 90.0, γ 90.0
Cr 4a 0.341 0.633 0.369
F 4a 0.935 0.146 0.245
F 4a 0.464 0.950 0.280
F 4a 0.267 0.359 0.465
F 4a 0.672 0.665 0.480
Cr has 6 F at 1.70–1.93 Å.

The relaxation of CrF4 on the coarser k-mesh, printed by the script:
step   energy/eV  volume/Å³  force/(eV/Å)  pressure/GPa  cycles
   1  -165.50073    235.784        0.3409        -2.245      29
   2  -165.51641    231.098        0.3302        -1.338      12
   3   -165.5384    229.847        0.0615         0.208      14
   4  -165.54293    230.627        0.0595         0.089      14
   5  -165.54574    230.539        0.0207        -0.013      14
   6  -165.54975    230.566        0.0376        -0.159      13
   7   -165.5674    230.369         0.212        -0.937      14
   8  -165.56235    229.861        0.4685        -1.881      14
   9  -165.58194    229.904        0.1406        -0.628      13
  10   -165.5815    228.672        0.1708        -0.529      14
  11  -165.59267    229.432        0.0364        -0.211      14
  12  -165.59428    229.117        0.0118        -0.072      13

VASP's OSZICAR for CrF4, on the final 5×5×3 k-mesh:
       N       E                     dE             d eps       ncg     rms          rms(c)
DAV:   1     0.510661036098E+04    0.51066E+04   -0.81638E+04  8768   0.233E+03
DAV:   2     0.920553597452E+03   -0.41861E+04   -0.39973E+04 10447   0.123E+03
DAV:   3    -0.868361129358E+02   -0.10074E+04   -0.92687E+03 14780   0.684E+02
DAV:   4    -0.257271851400E+03   -0.17044E+03   -0.16188E+03 15640   0.330E+02
DAV:   5    -0.273665356141E+03   -0.16394E+02   -0.15928E+02 15464   0.974E+01
DAV:   6    -0.275371845484E+03   -0.17065E+01   -0.16543E+01 15624   0.377E+01    0.482E+01
DAV:   7    -0.173356724133E+03    0.10202E+03   -0.45804E+01 13920   0.110E+02    0.285E+01
DAV:   8    -0.168381805246E+03    0.49749E+01   -0.57828E+01 15112   0.123E+02    0.269E+01
DAV:   9    -0.165667527939E+03    0.27143E+01   -0.84524E+00 15112   0.834E+01    0.202E+01
DAV:  10    -0.165372208193E+03    0.29532E+00   -0.95511E-01 15568   0.853E+00    0.201E+01
DAV:  11    -0.165361170399E+03    0.11038E-01   -0.29306E-02 15560   0.243E+00    0.205E+01
DAV:  12    -0.169246961707E+03   -0.38858E+01   -0.22587E+01 14128   0.608E+01    0.205E+01
DAV:  13    -0.167444326310E+03    0.18026E+01   -0.20653E+00 14376   0.182E+01    0.155E+01
DAV:  14    -0.165662060890E+03    0.17823E+01   -0.50133E+00 15216   0.230E+01    0.504E+00
DAV:  15    -0.165587227328E+03    0.74834E-01   -0.60699E-01 14952   0.938E+00    0.273E+00
DAV:  16    -0.165601648279E+03   -0.14421E-01   -0.28172E-02 15528   0.195E+00    0.296E+00
DAV:  17    -0.165617381117E+03   -0.15733E-01   -0.27869E-02 15216   0.167E+00    0.241E+00
DAV:  18    -0.165602327196E+03    0.15054E-01   -0.49071E-02 14840   0.235E+00    0.134E+00
DAV:  19    -0.165596035351E+03    0.62918E-02   -0.20394E-02 15456   0.147E+00    0.720E-01
DAV:  20    -0.165595156032E+03    0.87932E-03   -0.47774E-03 15032   0.103E+00    0.351E-01
DAV:  21    -0.165595037370E+03    0.11866E-03   -0.19849E-03 15192   0.455E-01    0.132E-01
DAV:  22    -0.165595050738E+03   -0.13368E-04   -0.66723E-04 13824   0.227E-01    0.284E-02
DAV:  23    -0.165595060185E+03   -0.94473E-05   -0.38441E-05  9312   0.895E-02    0.131E-02
DAV:  24    -0.165595066099E+03   -0.59135E-05   -0.61151E-06  5328   0.502E-02
   1 F= -.16559507E+03 E0= -.16559507E+03  d E =-.932173E-41  mag=     7.9999

CrF5, as DFT relaxed it:
Pbcm; a 7.483, b 7.500, c 5.496, α 90.0, β 90.0, γ 90.0
Cr 4d 0.741 0.088 0.750
F 4d 0.475 0.979 0.250
F 4d 0.080 0.727 0.750
F 4c 0.349 0.750 0.500
F 8e 0.814 0.949 0.525
Cr has 6 F at 1.69–1.95 Å.

The relaxation of CrF5 on the coarser k-mesh, printed by the script:
step   energy/eV  volume/Å³  force/(eV/Å)  pressure/GPa  cycles
   1  -180.55207    316.933         0.387        -1.907      20
   2  -180.56547    310.635        0.3781        -1.607      11
   3   -180.5911    305.476        0.0637         0.067      12
   4  -180.59157    310.235        0.0946         0.177      16
   5  -180.59651    308.426        0.0112         0.039      12

VASP's OSZICAR for CrF5, on the final 4×3×3 k-mesh:
       N       E                     dE             d eps       ncg     rms          rms(c)
DAV:   1     0.572805825283E+04    0.57281E+04   -0.94692E+04  6784   0.218E+03
DAV:   2     0.108135450567E+04   -0.46467E+04   -0.44358E+04  8243   0.119E+03
DAV:   3    -0.881130186414E+02   -0.11695E+04   -0.10753E+04 11280   0.642E+02
DAV:   4    -0.300050264164E+03   -0.21194E+03   -0.20227E+03 12144   0.338E+02
DAV:   5    -0.320822706907E+03   -0.20772E+02   -0.20369E+02 12096   0.988E+01
DAV:   6    -0.322843169827E+03   -0.20205E+01   -0.19843E+01 12144   0.387E+01    0.623E+01
DAV:   7    -0.188018108114E+03    0.13483E+03   -0.51064E+01 11280   0.121E+02    0.351E+01
DAV:   8    -0.191444570950E+03   -0.34265E+01   -0.58273E+01 11704   0.135E+02    0.444E+01
DAV:   9    -0.182414316420E+03    0.90303E+01   -0.10384E+01 11368   0.770E+01    0.296E+01
DAV:  10    -0.181293823323E+03    0.11205E+01   -0.14225E+00 11976   0.147E+01    0.305E+01
DAV:  11    -0.180683902620E+03    0.60992E+00   -0.63531E+00 10776   0.403E+01    0.536E+00
DAV:  12    -0.180750198055E+03   -0.66295E-01   -0.86334E-01 11768   0.951E+00    0.464E+00
DAV:  13    -0.180589995686E+03    0.16020E+00   -0.70258E-01 11648   0.116E+01    0.116E+00
DAV:  14    -0.180598829325E+03   -0.88336E-02   -0.10245E-01 11976   0.322E+00    0.983E-01
DAV:  15    -0.180597046285E+03    0.17830E-02   -0.16563E-02 12080   0.137E+00    0.458E-01
DAV:  16    -0.180595651181E+03    0.13951E-02   -0.68242E-03 11784   0.134E+00    0.200E-01
DAV:  17    -0.180595991376E+03   -0.34020E-03   -0.13610E-03 11632   0.513E-01    0.183E-01
DAV:  18    -0.180595886983E+03    0.10439E-03   -0.47228E-04 11696   0.332E-01    0.583E-02
DAV:  19    -0.180595897199E+03   -0.10217E-04   -0.16705E-04 10384   0.132E-01    0.309E-02
DAV:  20    -0.180595890642E+03    0.65575E-05   -0.22848E-05  5248   0.104E-01
   1 F= -.18059589E+03 E0= -.18059589E+03  d E =-.102733E-10  mag=     4.0000

CaCrF6, as DFT relaxed it:
R-3; a 5.084, b 5.084, c 14.257, α 90.0, β 90.0, γ 120.0
Ca 3b 0.333 0.667 0.167
Cr 3a 0.000 0.000 0.000
F 18f 0.673 0.628 0.259
Ca has 6 F at 2.26 Å; Cr has 6 F at 1.82 Å.

The relaxation of CaCrF6 on the coarser k-mesh, printed by the script:
step  energy/eV  volume/Å³  force/(eV/Å)  pressure/GPa  cycles
   1   -71.7974    115.459        0.0889        -1.617      20
   2  -71.80991    113.163          0.09        -1.505      13
   3  -71.83194    107.721          0.08        -0.749      13
   4  -71.83463      105.8        0.0167         0.265      12
   5  -71.83485    106.388        0.0014          0.04      12

VASP's OSZICAR for CaCrF6, on the final 6×6×5 k-mesh:
       N       E                     dE             d eps       ncg     rms          rms(c)
DAV:   1     0.144204899990E+04    0.14420E+04   -0.33672E+04 17038   0.192E+03
DAV:   2     0.142695054754E+03   -0.12994E+04   -0.12167E+04 22314   0.105E+03
DAV:   3    -0.977582545469E+02   -0.24045E+03   -0.23215E+03 28036   0.428E+02
DAV:   4    -0.112036530055E+03   -0.14278E+02   -0.14114E+02 27360   0.132E+02
DAV:   5    -0.112664821962E+03   -0.62829E+00   -0.61474E+00 25108   0.262E+01
DAV:   6    -0.112728708324E+03   -0.63886E-01   -0.63182E-01 26034   0.792E+00    0.280E+01
DAV:   7    -0.745464481428E+02    0.38182E+02   -0.20007E+01 22856   0.754E+01    0.165E+01
DAV:   8    -0.722689135288E+02    0.22775E+01   -0.17719E+01 27808   0.764E+01    0.153E+01
DAV:   9    -0.718278165667E+02    0.44110E+00   -0.17351E+00 26388   0.423E+01    0.122E+01
DAV:  10    -0.721148335731E+02   -0.28702E+00   -0.93950E-01 27808   0.253E+01    0.914E+00
DAV:  11    -0.718659104192E+02    0.24892E+00   -0.50491E-01 25936   0.183E+01    0.334E+00
DAV:  12    -0.718379764195E+02    0.27934E-01   -0.19351E-01 27968   0.123E+01    0.971E-01
DAV:  13    -0.718360094316E+02    0.19670E-02   -0.42990E-02 27724   0.448E+00    0.454E-01
DAV:  14    -0.718361078359E+02   -0.98404E-04   -0.77348E-03 28278   0.175E+00    0.275E-01
DAV:  15    -0.718366068119E+02   -0.49898E-03   -0.68464E-04 27552   0.325E-01    0.198E-01
DAV:  16    -0.718364744139E+02    0.13240E-03   -0.46647E-04 27278   0.632E-01    0.678E-02
DAV:  17    -0.718364761307E+02   -0.17168E-05   -0.42056E-05 25494   0.780E-02    0.443E-02
DAV:  18    -0.718364799296E+02   -0.37989E-05   -0.16234E-05 15290   0.625E-02    0.674E-03
DAV:  19    -0.718364804996E+02   -0.57004E-06   -0.19170E-06  9954   0.292E-02
   1 F= -.71836480E+02 E0= -.71836480E+02  d E =-.812193E-54  mag=     2.0000

SF4, as DFT relaxed it:
P212121; a 4.389, b 5.152, c 12.288, α 90.0, β 90.0, γ 90.0
S 4a 0.305 0.915 0.125
F 4a 0.094 0.664 0.078
F 4a 0.351 0.911 0.538
F 4a 0.431 0.059 0.719
F 4a 0.027 0.813 0.673
S–F contacts of 1.55–1.69 Å.

The relaxation of SF4 on the coarser k-mesh, printed by the script:
step   energy/eV  volume/Å³  force/(eV/Å)  pressure/GPa  cycles
   1  -111.20997    347.638        0.1597        -0.782      11
   2  -111.24156    340.729        0.1486        -0.698      11
   3  -111.29475    329.224        0.1386        -0.547      11
   4  -111.34238    319.193        0.1458          -0.4      11
   5  -111.37917    310.282         0.153        -0.175      11
   6  -111.41199    302.713        0.1487        -0.021      11
   7  -111.43785    295.406        0.1429         0.202      11
   8  -111.46234    288.905        0.1162         0.293      11
   9  -111.48224    282.457        0.0969         0.371      11
  10  -111.49594    276.615         0.102         0.302      11
  11  -111.50136    274.515        0.0712          0.13      11
  12  -111.50569    275.065        0.1464         0.281      10
  13  -111.50759    280.726        0.1508        -0.295      12
  14  -111.50896    279.974        0.0936         0.112      10
  15   -111.5112    277.894        0.0222        -0.081       9

VASP's OSZICAR for SF4, on the final 5×5×2 k-mesh:
       N       E                     dE             d eps       ncg     rms          rms(c)
DAV:   1    -0.111520884412E+03   -0.11152E+03   -0.31846E+00  4664   0.189E+01    0.136E+00
DAV:   2    -0.111509990551E+03    0.10894E-01   -0.16839E-01  5320   0.318E+00    0.987E-01
DAV:   3    -0.111511113501E+03   -0.11229E-02   -0.20749E-02  5512   0.760E-01    0.501E-01
DAV:   4    -0.111511622897E+03   -0.50940E-03   -0.35972E-03  5328   0.694E-01    0.162E-01
DAV:   5    -0.111511500001E+03    0.12290E-03   -0.55650E-04  5608   0.190E-01    0.497E-02
DAV:   6    -0.111511511718E+03   -0.11716E-04   -0.19174E-04  5376   0.102E-01    0.183E-02
DAV:   7    -0.111511515106E+03   -0.33884E-05   -0.43851E-06  2592   0.299E-02
   1 F= -.11151152E+03 E0= -.11151152E+03  d E =-.435634E-19

SF6, as DFT relaxed it:
C2/m; a 13.399, b 7.971, c 4.632, α 90.0, β 95.6, γ 90.0
S 4i 0.168 0.500 0.582
S 2a 0.000 0.000 0.000
F 8j 0.894 0.640 0.596
F 4i 0.430 0.500 0.708
F 8j 0.933 0.140 0.124
F 4i 0.753 0.500 0.649
F 4i 0.910 0.500 0.187
F 8j 0.770 0.360 0.240
S–F contacts of 1.57 Å.

The relaxation of SF6 on the coarser k-mesh, printed by the script:
step   energy/eV  volume/Å³  force/(eV/Å)  pressure/GPa  cycles
   1  -114.41064    303.645        0.0651          -1.1      10
   2  -114.44445    297.612         0.054        -1.033      11
   3  -114.50828    286.625        0.0392        -0.921      11
   4  -114.56949    275.612        0.0509        -0.688       9
   5  -114.63008    263.127        0.0737        -0.373      10
   6  -114.67117    250.395        0.0813         -0.02      10
   7  -114.67912    243.215        0.1132        -0.124      10
   8  -114.68309    245.788        0.0661        -0.151      12
   9  -114.68653    248.465        0.0898        -0.346       9
  10  -114.68922    248.106        0.0481        -0.149       9
  11  -114.69224    248.148        0.0629        -0.154       9
  12  -114.68823     247.06        0.1939        -0.422      11
  13   -114.6936    247.153        0.1292         0.372      10
  14  -114.69515    246.195        0.0147         0.048       9

VASP's OSZICAR for SF6, on the final 5×4×4 k-mesh:
       N       E                     dE             d eps       ncg     rms          rms(c)
DAV:   1    -0.114719597965E+03   -0.11472E+03   -0.36127E+00  7120   0.197E+01    0.154E+00
DAV:   2    -0.114694418176E+03    0.25180E-01   -0.21607E-01  7976   0.323E+00    0.116E+00
DAV:   3    -0.114696703909E+03   -0.22857E-02   -0.23003E-02  8624   0.825E-01    0.685E-01
DAV:   4    -0.114697777324E+03   -0.10734E-02   -0.35904E-03  8416   0.611E-01    0.142E-01
DAV:   5    -0.114697599206E+03    0.17812E-03   -0.59239E-04  8208   0.179E-01    0.339E-02
DAV:   6    -0.114697613324E+03   -0.14119E-04   -0.15463E-04  8536   0.856E-02    0.214E-02
DAV:   7    -0.114697621773E+03   -0.84489E-05   -0.27292E-06  4440   0.144E-02    0.940E-03
DAV:   8    -0.114697619728E+03    0.20454E-05   -0.14534E-06  3672   0.135E-02
   1 F= -.11469762E+03 E0= -.11469762E+03  d E =-.705905E-18

CrF3, as DFT relaxed it:
R-3c; a 4.829, b 4.829, c 13.289, α 90.0, β 90.0, γ 120.0
Cr 6b 0.000 0.000 0.000
F 18e 0.025 0.333 0.083
Cr has 6 F at 1.91 Å.

The relaxation of CrF3 on the coarser k-mesh, printed by the script:
step  energy/eV  volume/Å³  force/(eV/Å)  pressure/GPa  cycles
   1  -74.87166       92.6        0.0306        -1.884      17
   2  -74.88295     90.758         0.038        -1.148      14
   3  -74.88635     89.455        0.0017         0.095      12

VASP's OSZICAR for CrF3, on the final 7×6×5 k-mesh:
       N       E                     dE             d eps       ncg     rms          rms(c)
DAV:   1     0.160756521656E+04    0.16076E+04   -0.38498E+04 26792   0.232E+03
DAV:   2     0.158687818863E+03   -0.14489E+04   -0.13729E+04 29272   0.119E+03
DAV:   3    -0.947227864367E+02   -0.25341E+03   -0.23731E+03 39776   0.500E+02
DAV:   4    -0.112937552596E+03   -0.18215E+02   -0.17693E+02 39664   0.155E+02
DAV:   5    -0.113620374778E+03   -0.68282E+00   -0.66394E+00 38816   0.279E+01
DAV:   6    -0.113670516582E+03   -0.50142E-01   -0.49382E-01 39360   0.690E+00    0.252E+01
DAV:   7    -0.772682243605E+02    0.36402E+02   -0.21874E+01 33232   0.896E+01    0.154E+01
DAV:   8    -0.747028092217E+02    0.25654E+01   -0.19877E+01 40320   0.809E+01    0.112E+01
DAV:   9    -0.748043364366E+02   -0.10153E+00   -0.75939E-01 37416   0.205E+01    0.941E+00
DAV:  10    -0.748267570404E+02   -0.22421E-01   -0.11099E+00 32536   0.142E+01    0.304E+00
DAV:  11    -0.748766979433E+02   -0.49941E-01   -0.16317E-01 35000   0.837E+00    0.136E+00
DAV:  12    -0.748848064431E+02   -0.81085E-02   -0.25023E-02 38448   0.333E+00    0.428E-01
DAV:  13    -0.748861282950E+02   -0.13219E-02   -0.33031E-03 38344   0.158E+00    0.260E-01
DAV:  14    -0.748862405221E+02   -0.11223E-03   -0.99994E-04 39248   0.972E-01    0.469E-02
DAV:  15    -0.748862645996E+02   -0.24078E-04   -0.10221E-04 38224   0.129E-01    0.460E-02
DAV:  16    -0.748862665925E+02   -0.19929E-05   -0.12610E-05 25296   0.608E-02
   1 F= -.74886267E+02 E0= -.74886267E+02  d E =-.116060E-66  mag=     6.0000

CaCrF5, as DFT relaxed it:
P4/mmm; a 6.582, b 6.582, c 3.851, α 90.0, β 90.0, γ 90.0
Ca 2e 0.000 0.500 0.500
Cr 1a 0.000 0.000 0.000
Cr 1d 0.500 0.500 0.500
F 1b 0.000 0.000 0.500
F 4l 0.708 0.000 0.000
F 4k 0.298 0.298 0.500
F 1c 0.500 0.500 0.000
Ca has 8 F at 2.36–2.37 Å; Cr has 6 F at 1.88–1.93 Å.

The relaxation of CaCrF5 on the coarser k-mesh, printed by the script:
step   energy/eV  volume/Å³  force/(eV/Å)  pressure/GPa  cycles
   1  -135.20883    167.488        0.2137         0.325      17
   2  -135.21829    166.831         0.014         0.055      13

VASP's OSZICAR for CaCrF5, on the final 6×4×4 k-mesh:
       N       E                     dE             d eps       ncg     rms          rms(c)
DAV:   1     0.314812987131E+04    0.31481E+04   -0.57175E+04  8472   0.209E+03
DAV:   2     0.455603014189E+03   -0.26925E+04   -0.25824E+04 10728   0.113E+03
DAV:   3    -0.129199745965E+03   -0.58480E+03   -0.54668E+03 14768   0.534E+02
DAV:   4    -0.195929128992E+03   -0.66729E+02   -0.65156E+02 15360   0.229E+02
DAV:   5    -0.200183366940E+03   -0.42542E+01   -0.41533E+01 15352   0.601E+01
DAV:   6    -0.200632506285E+03   -0.44914E+00   -0.43721E+00 15320   0.192E+01    0.322E+01
DAV:   7    -0.139293520488E+03    0.61339E+02   -0.34717E+01 12504   0.718E+01    0.191E+01
DAV:   8    -0.134921397548E+03    0.43721E+01   -0.23177E+01 14632   0.541E+01    0.144E+01
DAV:   9    -0.135151914928E+03   -0.23052E+00   -0.17080E+00 14144   0.118E+01    0.126E+01
DAV:  10    -0.135155367961E+03   -0.34530E-02   -0.10531E+00 12432   0.129E+01    0.333E+00
DAV:  11    -0.135219037227E+03   -0.63669E-01   -0.23817E-01 15088   0.464E+00    0.148E+00
DAV:  12    -0.135217510535E+03    0.15267E-02   -0.43962E-02 14288   0.314E+00    0.481E-01
DAV:  13    -0.135218412725E+03   -0.90219E-03   -0.68760E-03 14048   0.130E+00    0.260E-01
DAV:  14    -0.135218559509E+03   -0.14678E-03   -0.18357E-03 13080   0.448E-01    0.113E-01
DAV:  15    -0.135218660999E+03   -0.10149E-03   -0.53449E-04 15104   0.276E-01    0.703E-02
DAV:  16    -0.135218681894E+03   -0.20896E-04   -0.12034E-04 13680   0.117E-01    0.424E-02
DAV:  17    -0.135218680608E+03    0.12857E-05   -0.49450E-06  6856   0.481E-02
   1 F= -.13521868E+03 E0= -.13521868E+03  d E =-.791763E-16  mag=     6.0000

Ca2ScF7, as DFT relaxed it:
P-1; a 5.168, b 5.571, c 17.025, α 97.1, β 90.4, γ 90.5
Ca 2i 0.510 0.158 0.750
Ca 2i 0.999 0.659 0.752
Ca 2i 0.517 0.796 0.907
Ca 2i 0.987 0.176 0.596
Sc 2i 0.540 0.673 0.590
Sc 2i 0.974 0.298 0.913
F 2i 0.793 0.895 0.670
F 2i 0.828 0.992 0.837
F 2i 0.741 0.118 0.983
F 2i 0.807 0.834 0.523
F 2i 0.708 0.449 0.838
F 2i 0.686 0.436 0.667
F 2i 0.100 0.263 0.735
F 2i 0.410 0.776 0.765
F 2i 0.304 0.133 0.878
F 2i 0.363 0.994 0.618
F 2i 0.794 0.601 0.986
F 2i 0.665 0.356 0.519
F 2i 0.195 0.542 0.623
F 2i 0.157 0.584 0.874
Ca has 8 F at 2.22–2.49 Å; Sc has 7 F at 2.01–2.18 Å.

The relaxation of Ca2ScF7 on the coarser k-mesh, printed by the script:
step   energy/eV  volume/Å³  force/(eV/Å)  pressure/GPa  cycles
   1  -398.23908    490.422        0.0844        -0.439      10
   2  -398.25379    486.385        0.0101        -0.116      12

VASP's OSZICAR for Ca2ScF7, on the final 5×4×2 k-mesh:
       N       E                     dE             d eps       ncg     rms          rms(c)
DAV:   1    -0.398360211318E+03   -0.39836E+03   -0.70403E+00 14456   0.176E+01    0.244E+00
DAV:   2    -0.398259623643E+03    0.10059E+00   -0.79999E-01 15352   0.736E+00    0.156E+00
DAV:   3    -0.398255517265E+03    0.41064E-02   -0.97145E-02 17432   0.179E+00    0.153E+00
DAV:   4    -0.398259206062E+03   -0.36888E-02   -0.23427E-02 16688   0.124E+00    0.456E-01
DAV:   5    -0.398254334422E+03    0.48716E-02   -0.13179E-02 16408   0.766E-01    0.265E-01
DAV:   6    -0.398254427898E+03   -0.93475E-04   -0.36485E-03 16984   0.388E-01    0.829E-02
DAV:   7    -0.398254426202E+03    0.16956E-05   -0.24378E-04 16136   0.107E-01    0.700E-02
DAV:   8    -0.398254430038E+03   -0.38360E-05   -0.26916E-05  7616   0.494E-02
   1 F= -.39825443E+03 E0= -.39825443E+03  d E =-.709196E-16
